# Phonons of Tl2SnS3 in DFT: GdTlSnS4

Calculated with VASP (r²SCAN+rVV10) and phonopy.

## The displacements

| Run | Atom | Displacement (Å) | Energy above the undisplaced cell (meV) | Restoring force over displacement (eV/Å²) | Electronic steps |
| --- | --- | --- | --- | --- | --- |
| 1 | S 1 | 0.0167 0.0110 0.0000 | 1.72 | 6.583 | 12 |
| 2 | S 1 | 0.0000 0.0000 0.0200 | 2.70 | 6.628 | 14 |
| 3 | S 17 | 0.0167 0.0110 0.0000 | 1.46 | 5.677 | 13 |
| 4 | S 17 | 0.0000 0.0000 0.0200 | 1.27 | 6.788 | 13 |
| 5 | S 33 | 0.0167 0.0110 0.0000 | 1.78 | 7.016 | 17 |
| 6 | S 33 | 0.0000 0.0000 0.0200 | −0.61 | 5.232 | 10 |
| 7 | Sn 49 | 0.0167 0.0110 0.0000 | 1.27 | 10.746 | 16 |
| 8 | Sn 49 | 0.0000 0.0000 0.0200 | 2.40 | 9.331 | 15 |
| 9 | Tl 65 | 0.0167 0.0110 0.0000 | 0.23 | 2.136 | 14 |
| 10 | Tl 65 | 0.0000 0.0000 0.0200 | −0.96 | 2.225 | 15 |
| 11 | Tl 81 | 0.0167 0.0110 0.0000 | 0.64 | 1.924 | 13 |
| 12 | Tl 81 | 0.0000 0.0000 0.0200 | −0.29 | 2.772 | 16 |
| 13 | S 1 | −0.0167 −0.0110 0.0000 | 0.97 | 6.853 | 11 |
| 14 | S 1 | 0.0000 0.0000 −0.0200 | −0.02 | 6.675 | 15 |
| 15 | S 17 | −0.0167 −0.0110 0.0000 | 0.80 | 5.586 | 15 |
| 16 | S 17 | 0.0000 0.0000 −0.0200 | 1.49 | 6.934 | 14 |
| 17 | S 33 | −0.0167 −0.0110 0.0000 | 1.07 | 7.204 | 14 |
| 18 | S 33 | 0.0000 0.0000 −0.0200 | 2.72 | 5.272 | 16 |
| 19 | Sn 49 | −0.0167 −0.0110 0.0000 | 3.03 | 10.739 | 17 |
| 20 | Sn 49 | 0.0000 0.0000 −0.0200 | 1.20 | 8.719 | 15 |
| 21 | Tl 65 | −0.0167 −0.0110 0.0000 | 0.69 | 2.490 | 16 |
| 22 | Tl 65 | 0.0000 0.0000 −0.0200 | 1.95 | 2.761 | 12 |
| 23 | Tl 81 | −0.0167 −0.0110 0.0000 | 0.07 | 1.596 | 15 |
| 24 | Tl 81 | 0.0000 0.0000 −0.0200 | 1.30 | 2.259 | 13 |

## The run that the report quotes

```
DAV:  10    -0.249710654587E+04    0.14315E-03   -0.39582E-04  1960   0.160E-01    0.325E-02
DAV:  11    -0.249710653689E+04    0.89774E-05   -0.24834E-04  2264   0.750E-02    0.189E-02
DAV:  12    -0.249710651577E+04    0.21119E-04   -0.41071E-05  1640   0.453E-02    0.130E-02
DAV:  13    -0.249710650239E+04    0.13383E-04   -0.63078E-06   920   0.192E-02    0.632E-03
DAV:  14    -0.249710649877E+04    0.36171E-05   -0.29703E-06   848   0.236E-02    0.288E-03
DAV:  15    -0.249710650316E+04   -0.43863E-05   -0.28133E-06   848   0.152E-02    0.140E-03
DAV:  16    -0.249710650382E+04   -0.66630E-06   -0.22219E-06   848   0.163E-02
   1 F= -.24971065E+04 E0= -.24971065E+04  d E =-.139408E-90
```

```
  FREE ENERGIE OF THE ION-ELECTRON SYSTEM (eV)
  ---------------------------------------------------
  free  energy   TOTEN  =     -2497.10650382 eV

  energy  without entropy=    -2497.10650382  energy(sigma->0) =    -2497.10650382
 POSITION                                       TOTAL-FORCE (eV/Angst)
 -----------------------------------------------------------------------------------
      1.48418      6.69909      7.14312         0.004772      0.017084     -0.054873
      1.48418      2.87104      7.14312        -0.011569      0.004000     -0.065446
    -10.15171      6.69909      7.14312        -0.021069     -0.000964     -0.066241
      1.48418     10.52713      7.14312        -0.020191     -0.003852     -0.066124
     -1.48418     12.44116      6.97154         0.022165     -0.001124      0.067411
     -1.48418      8.61311      6.97154         0.027188     -0.000995      0.067185
     -1.48418      4.78506      6.97154         0.066674      0.008266      0.052776
     10.15171      8.61311      6.97154         0.022584     -0.005073      0.070795
      7.30213      6.69909     14.02887        -0.022816     -0.000663      0.067259
     -4.33377     10.52713     14.02887        -0.022859      0.000075      0.067881
     -4.33377      6.69909     14.02887        -0.022137      0.001129      0.066623
     -4.33377      2.87104     14.02887        -0.023579     -0.001025      0.065964
      4.33377      4.78506      0.08579         0.021910      0.000266     -0.066134
     -7.30213      8.61311      0.08579         0.021476      0.001379     -0.065939
      4.33377     12.44116      0.08579         0.020925      0.000339     -0.066307
      4.33377      8.61311      0.08579         0.021404     -0.001608     -0.065358
      5.47906      6.69909      2.92092        -0.022305     -0.002349      0.007564
     -6.15683     10.52713      2.92092        -0.020460      0.002802      0.007668
     -6.15683      6.69909      2.92092        -0.020043      0.000548      0.005927
      5.47906     10.52713      2.92092        -0.021508     -0.000634      0.005268
      6.15683      4.78506     11.19375         0.019944     -0.000572     -0.005421
     -5.47906      8.61311     11.19375         0.020054      0.001093     -0.005349
     -5.47906      4.78506     11.19375         0.019021      0.000279     -0.004353
      6.15683      8.61311     11.19375         0.019300     -0.000399     -0.005359
     -0.33888     14.35518      4.13641        -0.019275     -0.005346     -0.004882
     -0.33888     10.52713      4.13641        -0.019645     -0.000114     -0.005597
     -0.33888      6.69909      4.13641        -0.011630      0.010391     -0.003967
     -0.33888      2.87104      4.13641         0.009137      0.038152      0.026571
      0.33888      4.78506      9.97825         0.024679      0.003041      0.010685
      0.33888      0.95701      9.97825         0.021055      0.000057      0.006928
      0.33888     12.44116      9.97825         0.020329     -0.000366      0.006756
      0.33888      8.61311      9.97825         0.022269     -0.004239      0.001193
      2.84192      4.78506      4.36696         0.061470      0.005024      0.042223
     -8.79398      8.61311      4.36696        -0.015358      0.001113      0.081571
      2.84192     12.44116      4.36696        -0.020762     -0.000961      0.081377
      2.84192      8.61311      4.36696        -0.021704     -0.004707      0.083576
      8.79398      6.69909      9.74770         0.020888     -0.001391     -0.080606
     -2.84192     10.52713      9.74770         0.021301     -0.000068     -0.081440
     -2.84192      6.69909      9.74770         0.018049      0.005058     -0.076583
     -2.84192      2.87104      9.74770         0.019247     -0.002940     -0.077539
     -2.97603     12.44116      2.69037        -0.022286     -0.000547     -0.082162
     -2.97603      8.61311      2.69037        -0.021424      0.001306     -0.082502
     -2.97603      4.78506      2.69037        -0.023035      0.000598     -0.083251
      8.65986      8.61311      2.69037        -0.024301     -0.001366     -0.083955
      2.97603      6.69909     11.42429         0.020853      0.000454      0.081638
      2.97603      2.87104     11.42429         0.021660      0.000937      0.081269
     -8.65986      6.69909     11.42429         0.020603      0.000039      0.082297
      2.97603     10.52713     11.42429         0.021139     -0.001425      0.080441
      0.65490      4.79605      5.49839        -0.135364     -0.106260      0.001486
      0.63819      0.95701      5.49839         0.041190      0.022303     -0.041719
      0.63819     12.44116      5.49839         0.050200      0.004584     -0.031441
      0.63819      8.61311      5.49839         0.043306      0.019142     -0.040124
     -0.63819     14.35518      8.61627        -0.055220      0.004163      0.025949
     -0.63819     10.52713      8.61627        -0.055452      0.002780      0.027776
     -0.63819      6.69909      8.61627        -0.081618     -0.020698      0.028448
     -0.63819      2.87104      8.61627        -0.058782      0.013957      0.011143
      6.45614      4.78506      1.55894         0.055654      0.000058      0.026965
     -5.17975      8.61311      1.55894         0.053818     -0.002574      0.027085
     -5.17975      4.78506      1.55894         0.056092     -0.000569      0.029640
      6.45614      8.61311      1.55894         0.057105      0.002729      0.028517
      5.17975      6.69909     12.55573        -0.051380      0.000408     -0.029119
     -6.45614     10.52713     12.55573        -0.052274     -0.000882     -0.029602
     -6.45614      6.69909     12.55573        -0.051826     -0.001728     -0.030311
      5.17975     10.52713     12.55573        -0.049880      0.001610     -0.028802
      4.43278      6.69909      5.79897         0.023681      0.006697      0.074446
     -7.20312     10.52713      5.79897         0.016980     -0.009312      0.076136
     -7.20312      6.69909      5.79897         0.013025      0.000100      0.072808
      4.43278     10.52713      5.79897         0.015903      0.002468      0.073695
      7.20312      4.78506      8.31570        -0.012102      0.000741     -0.070841
     -4.43278      8.61311      8.31570        -0.013468     -0.001739     -0.069678
     -4.43278      4.78506      8.31570        -0.008729     -0.000300     -0.075373
      7.20312      8.61311      8.31570        -0.011037      0.001084     -0.072195
     -1.38517     14.35518      1.25836         0.013557      0.001641     -0.072170
     -1.38517     10.52713      1.25836         0.011746      0.001546     -0.072570
     -1.38517      6.69909      1.25836         0.010398     -0.001747     -0.074664
     -1.38517      2.87104      1.25836         0.016288     -0.002291     -0.066738
      1.38517      4.78506     12.85630        -0.013925     -0.001690      0.070848
      1.38517      0.95701     12.85630        -0.014788     -0.000289      0.071630
      1.38517     12.44116     12.85630        -0.013835      0.001942      0.072635
      1.38517      8.61311     12.85630        -0.012278     -0.000085      0.072244
      2.50353      6.69909      2.12951        -0.013418      0.005973      0.031725
      2.50353      2.87104      2.12951        -0.021318     -0.009303      0.035588
     -9.13236      6.69909      2.12951        -0.016685     -0.000467      0.042146
      2.50353     10.52713      2.12951        -0.015579      0.004097      0.039358
     -2.50353     12.44116     11.98515         0.015093      0.001065     -0.041408
     -2.50353      8.61311     11.98515         0.011662     -0.000433     -0.040793
     -2.50353      4.78506     11.98515         0.012856      0.000023     -0.040757
      9.13236      8.61311     11.98515         0.016795      0.000796     -0.039694
      8.32148      6.69909      4.92782        -0.013108      0.000689     -0.042698
     -3.31442     10.52713      4.92782        -0.015121      0.001262     -0.041075
     -3.31442      6.69909      4.92782        -0.015518     -0.005010     -0.038164
     -3.31442      2.87104      4.92782        -0.006820      0.003036     -0.038512
      3.31442      4.78506      9.18684         0.017096     -0.003099      0.044971
     -8.32148      8.61311      9.18684         0.016408     -0.001102      0.041948
      3.31442     12.44116      9.18684         0.018674      0.002026      0.038766
      3.31442      8.61311      9.18684         0.019853      0.001956      0.043033
 -----------------------------------------------------------------------------------
    total drift:                                0.000221     -0.000426     -0.002749
```

## Frequencies at the wave vectors that the supercell holds, in THz

(−0.250, 0.500, 0.000): 0.79 0.79 0.89 0.89 0.95 0.95 1.05 1.05 1.07 1.07 1.16 1.16 1.31 1.31 1.37 1.37 1.59 1.59 1.64 1.64 1.68 1.68 1.82 1.82 2.12 2.12 2.50 2.50 2.61 2.61 3.16 3.16 3.56 3.56 3.81 3.81 4.38 4.38 4.50 4.50 5.28 5.28 5.68 5.68 6.04 6.04 6.15 6.15 6.42 6.42 6.57 6.57 6.91 6.91 7.07 7.07 7.58 7.58 7.86 7.86 8.16 8.16 8.57 8.57 8.84 8.84 9.01 9.01 9.19 9.19 9.35 9.35

(0.500, 0.000, 0.000): 0.93 0.93 0.93 0.93 1.01 1.01 1.13 1.13 1.15 1.15 1.22 1.22 1.40 1.40 1.41 1.41 1.66 1.66 1.66 1.66 1.75 1.75 1.91 1.91 2.33 2.33 2.36 2.36 3.14 3.14 3.17 3.17 4.08 4.08 4.37 4.37 4.61 4.61 4.70 4.70 5.34 5.34 5.68 5.68 6.13 6.13 6.17 6.17 6.51 6.51 6.53 6.53 6.80 6.80 7.27 7.27 7.76 7.76 7.95 7.95 8.46 8.46 8.68 8.68 8.82 8.82 8.83 8.83 8.91 8.91 9.15 9.15

Further known sources of error: the phonons' missing dipole–dipole term.
